# A search for hops corrected by DFT for F1-3: K4TlSb6AuO18

Its self-consistent runs
| Program | Functional | Cutoff (eV) | Cell | Å³/atom | k-points | Energy (eV) | Pressure (GPa) | Largest force (eV/Å) |
| --- | --- | --- | --- | --- | --- | --- | --- | --- |
| VASP | r2scan+rvv10 | 600 | K8Tl2Au3Sb12O36 | 15.241 | 1 | −925.41524 | 1.648 | 0.3235 |
| VASP | r2scan+rvv10 | 600 | K8Tl2Au3Sb12O36 | 15.241 | 1 | −925.46460 | 1.344 | 0.0823 |
| VASP | r2scan+rvv10 | 600 | K8Tl2Au3Sb12O36 | 15.241 | 1 | −923.19825 | 2.176 | 0.6150 |
| VASP | r2scan+rvv10 | 600 | K8Tl2Au3Sb12O36 | 15.241 | 1 | −923.36792 | 2.006 | 0.2155 |
| VASP | r2scan+rvv10 | 600 | K8Tl2Au3Sb12O36 | 15.241 | 1 | −923.41612 | 1.755 | 0.1452 |
| VASP | r2scan+rvv10 | 600 | K8Tl2Au3Sb12O36 | 15.241 | 1 | −923.42332 | 1.861 | 0.3168 |
| VASP | r2scan+rvv10 | 600 | K8Tl2Au3Sb12O36 | 15.241 | 1 | −923.99415 | 0.938 | 0.6661 |
| VASP | r2scan+rvv10 | 600 | K8Tl2Au3Sb12O36 | 15.241 | 1 | −924.13313 | 0.979 | 0.2916 |
| VASP | r2scan+rvv10 | 600 | K8Tl2Au3Sb12O36 | 15.241 | 1 | −924.16051 | 1.063 | 0.2613 |
| VASP | r2scan+rvv10 | 600 | K8Tl2Au3Sb12O36 | 15.241 | 1 | −924.05511 | 1.232 | 0.6259 |
| VASP | r2scan+rvv10 | 600 | K8Tl2Au3Sb12O36 | 15.241 | 1 | −924.12421 | 1.049 | 0.1932 |
| VASP | r2scan+rvv10 | 600 | K8Tl2Au3Sb12O36 | 15.241 | 1 | −924.08195 | 1.085 | 0.1118 |
| VASP | r2scan+rvv10 | 600 | K8Tl2Au3Sb12O36 | 15.241 | 1 | −924.02467 | 1.168 | 0.1064 |
| VASP | r2scan+rvv10 | 600 | K8Tl2Au3Sb12O36 | 15.241 | 1 | −924.00334 | 1.215 | 0.1540 |
| VASP | r2scan+rvv10 | 600 | K8Tl2Au3Sb12O36 | 15.241 | 1 | −924.00675 | 1.249 | 0.1324 |
| VASP | r2scan+rvv10 | 600 | K8Tl2Au3Sb12O36 | 15.241 | 1 | −924.08357 | 1.154 | 0.0853 |
| VASP | r2scan+rvv10 | 600 | K8Tl2Au3Sb12O36 | 15.241 | 1 | −924.08598 | 1.187 | 0.1188 |
